# Excerpts of the magnetic runs: DyZnBi2Cl11 (part 3 of 3)

These runs are our DFT code's, and start from VASP's structure. Unless another functional is named they are based on r²SCAN, with a Hubbard U where the polymorph has one.

The nominal charges in DyZnBi2Cl11 are Dy +3, Zn +2, Bi +3 and Cl -1.

The order that is called the lowest from here on, polymorph S82
uuud in 100/010/001
It lies 0.001 meV a primitive cell above uuuddddu in 100/011/002, and is taken because a near-tie goes to the earlier supercell in a fixed list, and to parallel spins.

Heisenberg fit, E = −Σ J s·s′ over pairs of unit spins within 13.0 Å, polymorph S82: 32 orders, rms energy 0.357 meV, rms miss of an order that is left out 0.004 meV
pair   distance (Å)  pairs a cell  J (meV)         error (meV)
Dy–Dy  3.83–3.83     4             0.033           0.001
Dy–Dy  4.64–4.67     4             0.054           0.009
Dy–Dy  7.13–7.15     4             not determined
Dy–Dy  7.66–7.66     4             not determined
Dy–Dy  8.48–8.50     2             not determined
Dy–Dy  9.30–9.32     4             -0.001          0.000
Dy–Dy  10.47–10.49   4             not determined
Dy–Dy  11.42–11.45   4             -0.002          0.001
Dy–Dy  11.49–11.49   4             not determined
Dy–Dy  12.27–12.27   1             -0.001          0.001
Dy–Dy  12.32–12.32   1             0.000           0.001
Dy–Dy  12.85–12.89   5             0.000           0.000
Dy–Dy  12.92–12.92   1             -0.000          0.001

Our DFT code, HSE06, polymorph S82, the lowest order, run in supercell 100/010/001
Crystal: 60 atoms, lattice volume = 1604.874 Å³
Magnetization: 10.0000 μB (283.0000 up, 273.0000 down)
Absolute magnetization: 20.2521 μB (∫|ρ↑−ρ↓|, with the PAW one-centre terms)
E sigma→0 (E₀):  -202511.945313 eV

Our DFT code, HSE06, polymorph S82, a rival (uuuu in 100/010/001), run in supercell 100/010/001
Crystal: 60 atoms, lattice volume = 1604.874 Å³
Magnetization: 20.0000 μB (288.0000 up, 268.0000 down)
Absolute magnetization: 20.2525 μB (∫|ρ↑−ρ↓|, with the PAW one-centre terms)
E sigma→0 (E₀):  -202511.945307 eV

That rival above the lowest order, polymorph S82. It is the closest among the orders that fit one supercell with the lowest, kept their moments before the hybrid and differ from it in the fitted pairs' alignments. The hybrid's difference is rounded to a hundredth of a meV
functional  meV a primitive cell
r²SCAN+U    0.015
HSE06       0.010
other orders that lie below that rival in r²SCAN+U and weren't run in HSE06: 3, the nearest within 0.000 meV of the lowest



The lowest order after its own relaxation in r²SCAN+U+D4, polymorph S82
state         atoms  volume (Å³ an atom)  space group  E (eV)        gap (eV)  moments (μB)
lowest order  60     26.748               P1           -202836.2451  2.802     Dy +4.99,+4.99,+4.99,-4.99



Our DFT code, the run with spin–orbit coupling, polymorph S82. Fully relativistic potentials give this energy a zero of its own.
  R²SCAN+U gives a shell that isn't half full too little orbital moment, in an f shell by several times, so its orbital and total
  moments here are unreliable
Magnetization: |M| = 9.9083 μB,  M = (+9.9083, -0.0003, +0.0001) μB
E sigma→0 (E₀):  -202451.873917 eV
--- Hubbard shell moments (per corrected site; Tr N in electrons; μ in μ_B) ---
  shell 0 (Dy): Tr N=9.0153  μ_S=(+4.8741, -0.0000, +0.0000)  μ_L=(+0.7861, -0.0000, +0.0003)  μ=(+5.6602, -0.0000, +0.0004)
  shell 1 (Dy): Tr N=9.0112  μ_S=(+4.8779, +0.0029, -0.0022)  μ_L=(+0.7743, +0.0526, -0.0400)  μ=(+5.6522, +0.0556, -0.0423)
  shell 2 (Dy): Tr N=9.0108  μ_S=(+4.8780, -0.0032, +0.0022)  μ_L=(+0.7683, -0.0571, +0.0398)  μ=(+5.6464, -0.0603, +0.0421)
  shell 3 (Dy): Tr N=9.0172  μ_S=(-4.8708, -0.0000, +0.0000)  μ_L=(-0.6514, -0.0000, +0.0004)  μ=(-5.5222, -0.0000, +0.0004)

Our DFT code, high-frequency dielectric tensor by linear response in HSE06, polymorph S82, and the hybrid's share of exact exchange
  4.143   -0.003    0.011
 -0.003    3.519   -0.394
  0.011   -0.395    3.284
3 / trace = 3 / 10.946 = 0.274
Our DFT code warned that the k-mesh looks too coarse for this response.

On the structure relaxed in r2SCAN+EpsX+D4, polymorph S82 (60 atoms, P1, 26.673 Å³ an atom). The gaps are between the points of a coarse k-mesh, and so are upper limits
method and order                E (eV)        gap (eV)  net moment (μB)  moments (μB)
r2SCAN+EpsX+D4, lowest order    -202787.6125  5.501     10.0             Dy +5.00,+5.00,+5.00,-5.00
r2SCAN+EpsX+D4, parallel spins  -202787.6125  5.499     20.0             Dy +5.00,+5.00,+5.00,+5.00
HSE06+D4, lowest order          -202525.1257  4.333     10.0             Dy +4.99,+4.98,+4.99,-4.98

The lowest order's own cell after that relaxation, and its moments over 0.3 μB, polymorph S82
a =   3.8745   0.0058   0.0084  (Å; length 3.874)
b =  -0.0072  20.6428   0.0905  (Å; length 20.643)
c =  -0.0591  -6.8909  19.9794  (Å; length 21.134)
element  fractional position   moment (μB)
Dy       0.8966 0.5860 0.2521  +5.00
Dy       0.3977 0.4612 0.3763  +5.00
Dy       0.8994 0.3461 0.5081  +5.00
Dy       0.9001 0.0902 0.7493  -5.00

Starting structure, polymorph S83 (state S106), as r²SCAN+rVV10 relaxed it
atoms  volume (Å³ an atom)
60     26.078

Our DFT code, linear response in r²SCAN+U, polymorph S83, in a first state, with U in = Dy 4.0 eV, cell repeated 1×1×1
Crystal: 60 atoms, lattice volume = 1564.673 Å³
Dy (atom 48 and its equivalents): n₀ = 9.0088, χ₀ = -0.0211 eV⁻¹, χ = -0.0209 eV⁻¹, U = 0.607 eV
Dy (atom 49 and its equivalents): n₀ = 9.0099, χ₀ = -0.0214 eV⁻¹, χ = -0.0211 eV⁻¹, U = 0.620 eV
Dy (atom 50 and its equivalents): n₀ = 9.0141, χ₀ = -0.0234 eV⁻¹, χ = -0.0230 eV⁻¹, U = 0.729 eV
Dy (atom 51 and its equivalents): n₀ = 9.0144, χ₀ = -0.0235 eV⁻¹, χ = -0.0231 eV⁻¹, U = 0.730 eV

Mean energy of the shell's filled levels (eV), polymorph S83, and the U at which r²SCAN+U meets HSE06: U in + (HSE06 − at U in) / (at U in + 1 − at U in)
element  measured from                       HSE06   at U in  at U in + 1  U (eV)
Dy       the mean of the filled Cl p levels  -3.265  -3.482   -4.056       3.62

Our DFT code, linear response in r²SCAN+U, polymorph S83, in the lowest state of the search below, with U in = Dy 3.62 eV, cell repeated 1×1×1
Crystal: 60 atoms, lattice volume = 1564.673 Å³
Dy (atom 48 and its equivalents): n₀ = 9.0119, χ₀ = -0.0233 eV⁻¹, χ = -0.0229 eV⁻¹, U = 0.726 eV
Dy (atom 49 and its equivalents): n₀ = 9.0131, χ₀ = -0.0235 eV⁻¹, χ = -0.0231 eV⁻¹, U = 0.742 eV
Dy (atom 50 and its equivalents): n₀ = 9.0176, χ₀ = -0.0258 eV⁻¹, χ = -0.0253 eV⁻¹, U = 0.885 eV
Dy (atom 51 and its equivalents): n₀ = 9.0180, χ₀ = -0.0259 eV⁻¹, χ = -0.0253 eV⁻¹, U = 0.886 eV

Mean energy of the shell's filled levels (eV), polymorph S83, and the U at which r²SCAN+U meets HSE06: U in + (HSE06 − at U in) / (at U in + 1 − at U in)
element  measured from                       HSE06   at U in  at U in + 1  U (eV)
Dy       the mean of the filled Cl p levels  -3.265  -3.26    -3.838       3.63

U by element, polymorph S83. The U used comes from the state before the last search, as the mean over that element's sites, and the last column is how far it moves when recalculated in that search's lowest state
element  U used (eV)  from              change (eV)
Dy       3.62         matched to HSE06  0.01

Occupation-matrix control in r²SCAN+U, polymorph S83, Dy with 9 electrons: 37 of 37 starts converged (its two orbital bases give 37 distinct high-spin fillings), and the lowest 10 are listed. Heights are counted from the state that the search began with, which lies below them all.
  
start                                                           above lowest (eV an ion)  gap (eV)  moments (μB)
↑ x3 y3 z3 x(y2-z2) y(z2-x2) z(x2-y2) xyz, ↓ x(y2-z2) y(z2-x2)  0.0072                    2.70      Dy |m| 4.99 to 4.99
↑ z3 xz2 yz2 z(x2-y2) xyz x(x2-3y2) y(3x2-y2), ↓ z3 y(3x2-y2)   0.0354                    2.71      Dy |m| 4.99 to 4.99
↑ z3 xz2 yz2 z(x2-y2) xyz x(x2-3y2) y(3x2-y2), ↓ z3 x(x2-3y2)   0.0356                    2.72      Dy |m| 4.99 to 4.99
↑ x3 y3 z3 x(y2-z2) y(z2-x2) z(x2-y2) xyz, ↓ z3 x(y2-z2)        0.0369                    2.74      Dy |m| 4.99 to 5.00
↑ x3 y3 z3 x(y2-z2) y(z2-x2) z(x2-y2) xyz, ↓ z3 y(z2-x2)        0.0370                    2.74      Dy |m| 4.99 to 5.00
↑ x3 y3 z3 x(y2-z2) y(z2-x2) z(x2-y2) xyz, ↓ y3 x(y2-z2)        0.0513                    2.70      Dy |m| 5.00 to 5.00
↑ x3 y3 z3 x(y2-z2) y(z2-x2) z(x2-y2) xyz, ↓ x3 y(z2-x2)        0.0514                    2.70      Dy |m| 5.00 to 5.00
↑ z3 xz2 yz2 z(x2-y2) xyz x(x2-3y2) y(3x2-y2), ↓ xz2 y(3x2-y2)  0.0514                    2.71      Dy |m| 5.00 to 5.00
↑ z3 xz2 yz2 z(x2-y2) xyz x(x2-3y2) y(3x2-y2), ↓ yz2 x(x2-3y2)  0.0514                    2.71      Dy |m| 5.00 to 5.00
↑ x3 y3 z3 x(y2-z2) y(z2-x2) z(x2-y2) xyz, ↓ y(z2-x2) z(x2-y2)  0.0514                    2.65      Dy |m| 4.99 to 5.00

The routes to the ground state at that U, polymorph S83. Each is named for its start, which the run is free to leave. The fillings tried have the nominal charge's count of electrons, or one within an electron of it. Where none of them beat the state that the search began with, an element's lowest filling is that state's
route                          E (eV)         gap (eV)  moments (μB)
lowest of all                  -202830.63677  2.792     Dy +4.99,+4.99,+4.99,+4.99
each element's lowest filling  -202830.63674  2.792     Dy +4.99,+4.99,+4.99,+4.99
Our code's search              -202821.92615  0.958     Dy -1.01,+3.03,-1.01,+1.01
U-ramping                      not converged            none

Unlike fillings after relaxation of the cell and atoms in r²SCAN+U+D4, polymorph S83. The spin orders are calculated on filling 1
state      atoms  volume (Å³ an atom)  space group  E (eV)         gap (eV)  moments (μB)
filling 1  60     26.543               P1           -202836.31313  2.774     Dy +4.99,+4.99,+4.99,+4.99
filling 2  60     26.549               P1           -202836.28352  2.693     Dy +4.99,+4.99,+4.99,+4.99

The primitive cell to which the supercells and wavevectors below refer, and its spins, polymorph S83
a =   3.8506  -0.0043  -0.0022  (Å; length 3.851)
b =   0.0585  20.7612  -0.1837  (Å; length 20.762)
c =   0.0364   6.5173  19.8631  (Å; length 20.905)
element  fractional position   moment (μB)
Dy       0.6519 0.3042 0.1227  +4.99
Dy       0.6518 0.5571 0.3702  +4.99
Dy       0.6526 0.8014 0.6254  +4.99
Dy       0.6524 0.0543 0.8730  +4.99

Collinear spin orders in r²SCAN+U, polymorph S83, with the occupation matrices held (which in tests changed such energies by up to about a third): the lowest 14 of 24, each against parallel spins in its own supercell (rows of the matrix on the primitive cell)
supercell    spins     above parallel (meV a primitive cell)  gap (eV)
101/011/002  uduududd  -0.380                                 2.79
200/010/001  ududdudu  -0.380                                 2.79
101/010/002  ududdudu  -0.367                                 2.79
101/010/002  udduduud  -0.367                                 2.79
200/010/001  udduduud  -0.356                                 2.79
101/011/002  udddduuu  -0.356                                 2.79
200/010/001  uudddduu  -0.355                                 2.79
101/011/002  uududdud  -0.354                                 2.79
101/010/002  uudddduu  -0.343                                 2.79
101/010/002  uuuudddd  -0.342                                 2.79
200/010/001  uuuudddd  -0.330                                 2.79
101/011/002  uuuddddu  -0.329                                 2.79
100/010/001  udud      -0.081                                 2.78
100/011/002  uduududd  -0.080                                 2.78

The order that is called the lowest from here on, polymorph S83
uduududd in 101/011/002

Heisenberg fit, E = −Σ J s·s′ over pairs of unit spins within 12.75 Å, polymorph S83: 24 orders, rms energy 0.254 meV, rms miss of an order that is left out 0.001 meV
pair   distance (Å)  pairs a cell  J (meV)         error (meV)
Dy–Dy  3.85–3.85     4             -0.039          0.001
Dy–Dy  7.70–7.70     4             not determined
Dy–Dy  8.40–8.42     4             -0.005          0.001
Dy–Dy  9.24–9.25     6             -0.001          0.000
Dy–Dy  9.26–9.26     2             -0.001          0.000
Dy–Dy  11.39–11.41   5             -0.002          0.001
Dy–Dy  11.41–11.42   3             -0.001          0.001
Dy–Dy  11.55–11.55   4             not determined
Dy–Dy  12.23–12.23   2             0.000           0.000
Dy–Dy  12.36–12.36   2             0.000           0.000

Our DFT code, HSE06, polymorph S83, the lowest order, run in supercell 101/011/002
Crystal: 120 atoms, lattice volume = 3185.104 Å³
Magnetization: 0.0000 μB (556.0000 up, 556.0000 down)
Absolute magnetization: 40.4983 μB (∫|ρ↑−ρ↓|, with the PAW one-centre terms)
E sigma→0 (E₀):  -405024.059666 eV

Our DFT code, HSE06, polymorph S83, a rival (udddduuu in 101/011/002), run in supercell 101/011/002
Crystal: 120 atoms, lattice volume = 3185.104 Å³
Magnetization: 0.0000 μB (556.0000 up, 556.0000 down)
Absolute magnetization: 40.5003 μB (∫|ρ↑−ρ↓|, with the PAW one-centre terms)
E sigma→0 (E₀):  -405024.059674 eV

That rival above the lowest order, polymorph S83. It is the closest among the orders that fit one supercell with the lowest, kept their moments before the hybrid and differ from it in the fitted pairs' alignments. The hybrid's difference is rounded to a hundredth of a meV
functional  meV a primitive cell
r²SCAN+U    0.025
HSE06       -0.000
other orders that lie below that rival in r²SCAN+U and weren't run in HSE06: 4, the nearest within 0.000 meV of the lowest

Classical Monte Carlo on the fitted couplings, without anisotropy, polymorph S83. Those that aren't determined keep the damped fit's own values. The order parameter m is the root of the spins' share in their strongest wavevector, and the other columns are the largest cell's. χ is from the net moment's mean square with nothing subtracted, so in a cell with a net moment it grows with the cell
T (K)   m, 224 spins  m, 1280 spins  m, 4320 spins  C (k_B a spin)  χ (μB/T a spin)  net moment / saturation  wavevector
0.0221  0.888         0.852          0.841          0.96            4.97             0.002                    0.5 0 0
0.0294  0.767         0.681          0.722          0.95            5.54             0.002                    0.5 0 0
0.039   0.802         0.733          0.689          1.14            5.14             0.003                    0.5 0 0
0.0517  0.705         0.693          0.601          1.06            5.12             0.003                    0.5 0.167 0.833
0.0687  0.694         0.626          0.576          1.19            5.62             0.004                    0.5 0.167 0.833
0.0911  0.667         0.567          0.470          1.32            5.78             0.004                    0.5 0.167 0.833
0.121   0.611         0.439          0.354          1.24            5.88             0.005                    0.5 0.167 0.833
0.161   0.439         0.285          0.170          1.44            6.32             0.006                    0.5 0.167 0.833
0.213   0.350         0.194          0.116          0.95            6.39             0.007                    0.5 0.333 0.667
0.283   0.317         0.163          0.097          0.65            6.44             0.008                    0.5 0 0.333
0.375   0.295         0.146          0.085          0.40            6.16             0.009                    0.5 0.333 0.833

Peaks in that Monte Carlo, polymorph S83
spins  peak of m's variance (K)  maximum of smoothed C (K)  its height (k_B a spin)
224    0.04                      0.161                      1.50
1280   0.09                      0.149                      1.50
4320   0.07                      0.161                      1.35
peak of m's variance for 8 sets of couplings drawn from the fit's errors, each cooled through half as many temperatures, 224 spins (K): 0.13, 0.03, 0.1, 0.12, 0.03, 0.13, 0.01, 0.03
their standard deviation (K): 0.05
m at the lowest temperature (0.00766 K), from the smallest cell to the largest: 0.960, 0.923, 0.956
the largest cell's strongest wavevector at the 32 temperatures below the peak: 0.5 0 0 at 26; 0.5 0.167 0.833 at 6
its highest m there: 0.956

The lowest order after its own relaxation in r²SCAN+U+D4, polymorph S83. A supercell has its own k-mesh, so this energy doesn't compare with the primitive cell's
state         atoms  volume (Å³ an atom)  space group  E (eV)        gap (eV)  moments (μB)
lowest order  120    26.543               P1           -405672.6272  2.782     Dy +4.99,-4.99,+4.99,+4.99,-4.99,+4.99,-4.99,-4.99



Our DFT code, the run with spin–orbit coupling, polymorph S83. Fully relativistic potentials give this energy a zero of its own.
  R²SCAN+U gives a shell that isn't half full too little orbital moment, in an f shell by several times, so its orbital and total
  moments here are unreliable
Magnetization: |M| = 0.0000 μB,  M = (-0.0000, +0.0000, -0.0000) μB
E sigma→0 (E₀):  -404903.969009 eV
--- Hubbard shell moments (per corrected site; Tr N in electrons; μ in μ_B) ---
  shell 0 (Dy): Tr N=9.0124  μ_S=(+4.8763, +0.0034, +0.0023)  μ_L=(+0.7600, +0.0600, +0.0410)  μ=(+5.6363, +0.0634, +0.0433)
  shell 1 (Dy): Tr N=9.0132  μ_S=(-4.8758, +0.0033, +0.0025)  μ_L=(-0.7585, +0.0581, +0.0440)  μ=(-5.6343, +0.0614, +0.0465)
  shell 2 (Dy): Tr N=9.0165  μ_S=(+4.8731, +0.0000, +0.0000)  μ_L=(+0.7944, +0.0003, +0.0003)  μ=(+5.6675, +0.0003, +0.0004)
  shell 3 (Dy): Tr N=9.0169  μ_S=(+4.8728, -0.0000, -0.0000)  μ_L=(+0.7964, +0.0001, +0.0000)  μ=(+5.6692, +0.0001, +0.0000)
  shell 4 (Dy): Tr N=9.0124  μ_S=(-4.8763, -0.0034, -0.0023)  μ_L=(-0.7600, -0.0600, -0.0410)  μ=(-5.6363, -0.0634, -0.0433)
  (the other shells' lines are left out)

Our DFT code, high-frequency dielectric tensor by linear response in HSE06, polymorph S83, and the hybrid's share of exact exchange
  4.165   -0.009   -0.009
 -0.009    3.615    0.441
 -0.009    0.441    3.325
3 / trace = 3 / 11.105 = 0.27
Our DFT code warned that the k-mesh looks too coarse for this response.

The calculations on polymorph S83 stopped here
The hybrid's relaxation didn't end.

Starting structure, polymorph S872, as r²SCAN+rVV10 relaxed it
atoms  volume (Å³ an atom)
60     27.295

Our DFT code, linear response in r²SCAN+U, polymorph S872, in a first state, with U in = Dy 4.0 eV, cell repeated 1×1×1
Crystal: 60 atoms, lattice volume = 1637.723 Å³
Dy (atom 48 and its equivalents): n₀ = 9.0207, χ₀ = -0.0258 eV⁻¹, χ = -0.0252 eV⁻¹, U = 0.924 eV
Dy (atom 49 and its equivalents): n₀ = 9.0207, χ₀ = -0.0258 eV⁻¹, χ = -0.0252 eV⁻¹, U = 0.925 eV
Dy (atom 50 and its equivalents): n₀ = 9.0207, χ₀ = -0.0257 eV⁻¹, χ = -0.0252 eV⁻¹, U = 0.924 eV
Dy (atom 51 and its equivalents): n₀ = 9.0207, χ₀ = -0.0258 eV⁻¹, χ = -0.0252 eV⁻¹, U = 0.925 eV

Mean energy of the shell's filled levels (eV), polymorph S872, and the U at which r²SCAN+U meets HSE06: U in + (HSE06 − at U in) / (at U in + 1 − at U in)
element  measured from                       HSE06   at U in  at U in + 1  U (eV)
Dy       the mean of the filled Cl p levels  -3.211  -3.4     -3.986       3.68

Our DFT code, linear response in r²SCAN+U, polymorph S872, in the lowest state of the search below, with U in = Dy 3.68 eV, cell repeated 1×1×1
Crystal: 60 atoms, lattice volume = 1637.723 Å³
Dy (atom 48 and its equivalents): n₀ = 9.0241, χ₀ = -0.0280 eV⁻¹, χ = -0.0272 eV⁻¹, U = 1.069 eV
Dy (atom 49 and its equivalents): n₀ = 9.0241, χ₀ = -0.0280 eV⁻¹, χ = -0.0272 eV⁻¹, U = 1.071 eV
Dy (atom 50 and its equivalents): n₀ = 9.0240, χ₀ = -0.0280 eV⁻¹, χ = -0.0272 eV⁻¹, U = 1.069 eV
Dy (atom 51 and its equivalents): n₀ = 9.0241, χ₀ = -0.0280 eV⁻¹, χ = -0.0272 eV⁻¹, U = 1.071 eV

Mean energy of the shell's filled levels (eV), polymorph S872, and the U at which r²SCAN+U meets HSE06: U in + (HSE06 − at U in) / (at U in + 1 − at U in)
element  measured from                       HSE06   at U in  at U in + 1  U (eV)
Dy       the mean of the filled Cl p levels  -3.211  -3.209   -3.8         3.68

U by element, polymorph S872. The U used comes from the state before the last search, as the mean over that element's sites, and the last column is how far it moves when recalculated in that search's lowest state
element  U used (eV)  from              change (eV)
Dy       3.68         matched to HSE06  0.0

Occupation-matrix control in r²SCAN+U, polymorph S872, Dy with 9 electrons: 37 of 37 starts converged (its two orbital bases give 37 distinct high-spin fillings), and the lowest 10 are listed.
  
start                                                           above lowest (eV an ion)  gap (eV)  moments (μB)
↑ z3 xz2 yz2 z(x2-y2) xyz x(x2-3y2) y(3x2-y2), ↓ yz2 xyz        0.0000                    3.06      Dy |m| 4.98 to 4.98
↑ z3 xz2 yz2 z(x2-y2) xyz x(x2-3y2) y(3x2-y2), ↓ xz2 xyz        0.0000                    3.07      Dy |m| 4.98 to 4.98
↑ z3 xz2 yz2 z(x2-y2) xyz x(x2-3y2) y(3x2-y2), ↓ xyz y(3x2-y2)  0.0000                    3.06      Dy |m| 4.98 to 4.98
↑ x3 y3 z3 x(y2-z2) y(z2-x2) z(x2-y2) xyz, ↓ x3 xyz             0.0000                    3.06      Dy |m| 4.98 to 4.98
↑ z3 xz2 yz2 z(x2-y2) xyz x(x2-3y2) y(3x2-y2), ↓ z3 xz2         0.0000                    3.06      Dy |m| 4.98 to 4.98
↑ z3 xz2 yz2 z(x2-y2) xyz x(x2-3y2) y(3x2-y2), ↓ z3 x(x2-3y2)   0.0000                    3.06      Dy |m| 4.98 to 4.98
↑ z3 xz2 yz2 z(x2-y2) xyz x(x2-3y2) y(3x2-y2), ↓ z3 y(3x2-y2)   0.0000                    3.06      Dy |m| 4.98 to 4.98
↑ x3 y3 z3 x(y2-z2) y(z2-x2) z(x2-y2) xyz, ↓ z3 y(z2-x2)        0.0017                    3.02      Dy |m| 4.98 to 4.98
↑ x3 y3 z3 x(y2-z2) y(z2-x2) z(x2-y2) xyz, ↓ z3 x(y2-z2)        0.0018                    3.02      Dy |m| 4.98 to 4.98
↑ x3 y3 z3 x(y2-z2) y(z2-x2) z(x2-y2) xyz, ↓ z(x2-y2) xyz       0.0061                    3.01      Dy |m| 4.98 to 4.98

The routes to the ground state at that U, polymorph S872. Each is named for its start, which the run is free to leave. The fillings tried have the nominal charge's count of electrons, or one within an electron of it. Where none of them beat the state that the search began with, an element's lowest filling is that state's
route                          E (eV)         gap (eV)  moments (μB)
lowest of all                  -202830.38935  3.074     Dy +4.98,+4.98,+4.98,+4.98
each element's lowest filling  -202830.38934  3.073     Dy +4.98,+4.98,+4.98,+4.98
Our code's search              -202830.38452  3.029     Dy +4.98,+4.98,-4.98,-4.98
U-ramping                      not converged            none

Unlike fillings after relaxation of the cell and atoms in r²SCAN+U+D4, polymorph S872. The spin orders are calculated on filling 1
state      atoms  volume (Å³ an atom)  space group  E (eV)         gap (eV)  moments (μB)
filling 1  60     28.086               P1           -202835.82026  3.024     Dy +4.98,+4.98,+4.98,+4.98
filling 2  60     28.069               P1           -202835.79591  2.967     Dy +4.98,+4.98,+4.98,+4.98

The primitive cell to which the supercells and wavevectors below refer, and its spins, polymorph S872
a =   7.8372   0.0045  -0.0031  (Å; length 7.837)
b =  -0.0087   8.7988   0.0377  (Å; length 8.799)
c =  -0.0782  -3.2077  24.4233  (Å; length 24.633)
element  fractional position   moment (μB)
Dy       0.3146 0.8572 0.6443  +4.98
Dy       0.0571 0.8461 0.1443  +4.98
Dy       0.8146 0.8571 0.6443  +4.98
Dy       0.5571 0.8471 0.1443  +4.98

Collinear spin orders in r²SCAN+U, polymorph S872, with the occupation matrices held (which in tests changed such energies by up to about a third): the lowest 14 of 20, each against parallel spins in its own supercell (rows of the matrix on the primitive cell)
supercell    spins     above parallel (meV a primitive cell)  gap (eV)
100/011/002  udduduud  -2.220                                 3.06
100/011/002  uudddduu  -2.220                                 3.06
100/010/001  uudd      -2.084                                 3.05
100/010/001  uddu      -2.084                                 3.05
100/010/002  uudduddu  -2.084                                 3.05
101/011/002  ududdudu  -1.089                                 3.05
101/011/002  uuuudddd  -1.089                                 3.05
110/020/001  uuuddddu  -1.086                                 3.04
101/011/002  uuuddddu  -1.085                                 3.04
110/020/001  uududdud  -1.084                                 3.05
101/010/002  ududdudu  -1.043                                 3.04
101/010/002  uuuudddd  -1.043                                 3.04
200/010/001  uuuddddu  -1.040                                 3.04
101/010/002  uuuddddu  -1.040                                 3.04

The order that is called the lowest from here on, polymorph S872
udduduud in 100/011/002
By total energy a primitive cell, a run in another supercell lies below it, because the two supercells' parallel starts differ by more than its lead over that run. That can come from their k-meshes, or from a parallel start trapped in a higher state, which would flatter its supercell's orders, so this order may not be the lowest.

Heisenberg fit, E = −Σ J s·s′ over pairs of unit spins within 13.0 Å, polymorph S872: 20 orders, rms energy 1.309 meV, rms miss of an order that is left out 0.002 meV
pair   distance (Å)  pairs a cell  J (meV)         error (meV)
Dy–Dy  3.92–3.92     4             -0.260          0.004
Dy–Dy  7.84–7.84     4             0.006           0.000
Dy–Dy  8.80–8.80     4             -0.011          0.000
Dy–Dy  9.62–9.64     8             -0.000          0.000
Dy–Dy  11.76–11.76   4             not determined
Dy–Dy  11.78–11.79   8             -0.003          0.000
Dy–Dy  12.46–12.47   6             -0.000          0.000
Dy–Dy  12.50–12.50   2             0.000           0.000






The lowest order after its own relaxation in r²SCAN+U+D4, polymorph S872. A supercell has its own k-mesh, so this energy doesn't compare with the primitive cell's
state         atoms  volume (Å³ an atom)  space group  E (eV)         gap (eV)  moments (μB)
lowest order  120    28.086               P1           -405671.64523  3.043     Dy +4.98,-4.98,-4.98,+4.98,-4.98,+4.98,+4.98,-4.98



Our DFT code, the run with spin–orbit coupling, polymorph S872. Fully relativistic potentials give this energy a zero of its own.
  R²SCAN+U gives a shell that isn't half full too little orbital moment, in an f shell by several times, so its orbital and total
  moments here are unreliable
Magnetization: |M| = 0.0000 μB,  M = (-0.0000, +0.0000, -0.0000) μB
E sigma→0 (E₀):  -404903.619357 eV
--- Hubbard shell moments (per corrected site; Tr N in electrons; μ in μ_B) ---
  shell 0 (Dy): Tr N=9.0202  μ_S=(+4.8700, -0.0023, +0.0020)  μ_L=(+0.7867, -0.0361, +0.0420)  μ=(+5.6567, -0.0384, +0.0439)
  shell 1 (Dy): Tr N=9.0215  μ_S=(+4.8692, +0.0000, +0.0000)  μ_L=(+0.8086, +0.0005, +0.0005)  μ=(+5.6777, +0.0005, +0.0005)
  shell 2 (Dy): Tr N=9.0206  μ_S=(-4.8679, +0.0007, -0.0000)  μ_L=(-0.6564, +0.0123, -0.0009)  μ=(-5.5243, +0.0129, -0.0009)
  shell 3 (Dy): Tr N=9.0215  μ_S=(-4.8692, +0.0000, +0.0000)  μ_L=(-0.8088, +0.0002, +0.0002)  μ=(-5.6779, +0.0002, +0.0003)
  shell 4 (Dy): Tr N=9.0202  μ_S=(-4.8700, +0.0023, -0.0020)  μ_L=(-0.7867, +0.0361, -0.0420)  μ=(-5.6567, +0.0384, -0.0439)
  (the other shells' lines are left out)

Our DFT code, high-frequency dielectric tensor by linear response in HSE06, polymorph S872, and the hybrid's share of exact exchange
  3.925    0.001    0.011
  0.001    3.707   -0.002
  0.011   -0.002    2.837
3 / trace = 3 / 10.469 = 0.287
Our DFT code warned that the k-mesh looks too coarse for this response.

The calculations on polymorph S872 stopped here
The hybrid's relaxation didn't end.

Starting structure, polymorph S94 (state S93), as r²SCAN+rVV10 relaxed it
atoms  volume (Å³ an atom)
60     26.018

Our DFT code, linear response in r²SCAN+U, polymorph S94, in a first state, with U in = Dy 4.0 eV, cell repeated 1×1×1
Crystal: 60 atoms, lattice volume = 1561.094 Å³
The response gave no U.

Mean energy of the shell's filled levels (eV), polymorph S94, and the U at which r²SCAN+U meets HSE06: U in + (HSE06 − at U in) / (at U in + 1 − at U in)
element  measured from                       HSE06   at U in  at U in + 1  U (eV)
Dy       the mean of the filled Cl p levels  -3.232  -3.453   -4.029       3.62

Our DFT code, linear response in r²SCAN+U, polymorph S94, in the lowest state of the search below, with U in = Dy 3.62 eV, cell repeated 1×1×1
Crystal: 60 atoms, lattice volume = 1561.094 Å³
Dy (atom 48 and its equivalents): n₀ = 9.0179, χ₀ = -0.0258 eV⁻¹, χ = -0.0252 eV⁻¹, U = 0.870 eV
Dy (atom 49 and its equivalents): n₀ = 9.0178, χ₀ = -0.0258 eV⁻¹, χ = -0.0253 eV⁻¹, U = 0.873 eV
Dy (atom 50 and its equivalents): n₀ = 9.0186, χ₀ = -0.0259 eV⁻¹, χ = -0.0253 eV⁻¹, U = 0.865 eV
Dy (atom 51 and its equivalents): n₀ = 9.0182, χ₀ = -0.0258 eV⁻¹, χ = -0.0252 eV⁻¹, U = 0.856 eV

Mean energy of the shell's filled levels (eV), polymorph S94, and the U at which r²SCAN+U meets HSE06: U in + (HSE06 − at U in) / (at U in + 1 − at U in)
element  measured from                       HSE06   at U in  at U in + 1  U (eV)
Dy       the mean of the filled Cl p levels  -3.237  -3.227   -3.808       3.64

U by element, polymorph S94. The U used comes from the state before the last search, as the mean over that element's sites, and the last column is how far it moves when recalculated in that search's lowest state
element  U used (eV)  from              change (eV)
Dy       3.62         matched to HSE06  0.02

Occupation-matrix control in r²SCAN+U, polymorph S94, Dy with 9 electrons: 37 of 37 starts converged (its two orbital bases give 37 distinct high-spin fillings), and the lowest 10 are listed.
  
start                                                           above lowest (eV an ion)  gap (eV)  moments (μB)
↑ x3 y3 z3 x(y2-z2) y(z2-x2) z(x2-y2) xyz, ↓ y(z2-x2) xyz       0.0000                    2.77      Dy |m| 4.99 to 4.99
↑ z3 xz2 yz2 z(x2-y2) xyz x(x2-3y2) y(3x2-y2), ↓ xz2 yz2        0.0000                    2.77      Dy |m| 4.99 to 4.99
↑ z3 xz2 yz2 z(x2-y2) xyz x(x2-3y2) y(3x2-y2), ↓ z3 yz2         0.0000                    2.77      Dy |m| 4.99 to 4.99
↑ z3 xz2 yz2 z(x2-y2) xyz x(x2-3y2) y(3x2-y2), ↓ z3 x(x2-3y2)   0.0000                    2.77      Dy |m| 4.99 to 4.99
↑ z3 xz2 yz2 z(x2-y2) xyz x(x2-3y2) y(3x2-y2), ↓ yz2 x(x2-3y2)  0.0149                    2.71      Dy |m| 4.99 to 4.99
↑ x3 y3 z3 x(y2-z2) y(z2-x2) z(x2-y2) xyz, ↓ y3 x(y2-z2)        0.0152                    2.70      Dy |m| 4.99 to 4.99
↑ x3 y3 z3 x(y2-z2) y(z2-x2) z(x2-y2) xyz, ↓ z(x2-y2) xyz       0.0164                    2.75      Dy |m| 4.99 to 4.99
↑ x3 y3 z3 x(y2-z2) y(z2-x2) z(x2-y2) xyz, ↓ x(y2-z2) y(z2-x2)  0.0190                    2.65      Dy |m| 4.99 to 4.99
↑ z3 xz2 yz2 z(x2-y2) xyz x(x2-3y2) y(3x2-y2), ↓ xz2 z(x2-y2)   0.0222                    2.74      Dy |m| 4.99 to 4.99
↑ z3 xz2 yz2 z(x2-y2) xyz x(x2-3y2) y(3x2-y2), ↓ yz2 xyz        0.0223                    2.74      Dy |m| 4.99 to 4.99

The routes to the ground state at that U, polymorph S94. Each is named for its start, which the run is free to leave. The fillings tried have the nominal charge's count of electrons, or one within an electron of it. Where none of them beat the state that the search began with, an element's lowest filling is that state's
route                          E (eV)         gap (eV)  moments (μB)
lowest of all                  -202830.64625  2.767     Dy +4.99,+4.99,+4.99,+4.99
each element's lowest filling  -202830.64625  2.769     Dy +4.99,+4.99,+4.99,+4.99
Our code's search              -202830.59186  2.724     Dy +4.99,-4.99,-4.99,-4.99
U-ramping                      not converged            none

Unlike fillings after relaxation of the cell and atoms in r²SCAN+U+D4, polymorph S94. The spin orders are calculated on filling 1
state      atoms  volume (Å³ an atom)  space group  E (eV)         gap (eV)  moments (μB)
filling 1  60     26.533               P1           -202836.35237  2.739     Dy +4.99,+4.99,+4.99,+4.99
filling 2  60     26.53                P1           -202836.29227  2.673     Dy +4.99,+4.99,+4.99,+4.99

The same in HSE06+D4, polymorph S94
state      E (eV)         gap (eV)  moments (μB)
filling 1  -202523.07818  2.524     Dy +3.00,+4.99,+4.99,+4.99
filling 2  -202525.24344  4.038     Dy +4.99,+4.99,+4.99,+4.99

The primitive cell to which the supercells and wavevectors below refer, and its spins, polymorph S94
a =   3.8504   0.0002  -0.0123  (Å; length 3.850)
b =   0.0485  20.6251  -0.1926  (Å; length 20.626)
c =   0.0791   6.5612  19.9854  (Å; length 21.035)
element  fractional position   moment (μB)
Dy       0.1676 0.1558 0.9914  +4.99
Dy       0.6669 0.7948 0.6085  +4.99
Dy       0.1672 0.9056 0.7451  +4.99
Dy       0.6678 0.0388 0.8598  +4.99

Collinear spin orders in r²SCAN+U, polymorph S94, with the occupation matrices held (which in tests changed such energies by up to about a third): the lowest 14 of 30, each against parallel spins in its own supercell (rows of the matrix on the primitive cell)
supercell    spins     above parallel (meV a primitive cell)  gap (eV)
100/010/002  uuuudddd  0.001                                  2.75
100/011/002  udduduud  0.001                                  2.74
100/020/001  udduduud  0.001                                  2.75
100/010/002  udduduud  0.157                                  2.74
100/011/002  uuuudddd  0.157                                  2.75
100/020/001  uuuudddd  0.158                                  2.75
100/010/001  uddu      0.158                                  2.75
100/020/001  uuuuddud  0.172                                  2.74
100/010/002  uduuduud  0.175                                  2.75
100/010/001  uduu      0.191                                  2.74
100/011/002  uduuduud  0.200                                  2.74
100/010/002  uudddduu  0.375                                  2.75
100/010/001  uudd      0.375                                  2.74
100/020/001  ududdudu  0.376                                  2.74

The order that is called the lowest from here on, polymorph S94
uuuu in 100/010/001

Heisenberg fit, E = −Σ J s·s′ over pairs of unit spins within 13.5 Å, polymorph S94: 30 orders, rms energy 0.380 meV, rms miss of an order that is left out 0.004 meV
pair   distance (Å)  pairs a cell  J (meV)         error (meV)
Dy–Dy  3.85–3.85     4             0.021           0.002
Dy–Dy  4.59–4.61     6             0.052           0.015
Dy–Dy  7.11–7.14     6             not determined
Dy–Dy  7.70–7.70     4             not determined
Dy–Dy  8.33–8.35     2             -0.006          0.003
Dy–Dy  9.17–9.20     4             -0.000          0.000
Dy–Dy  10.48–10.50   6             not determined
Dy–Dy  11.33–11.37   4             not determined
Dy–Dy  11.55–11.55   4             not determined
Dy–Dy  12.66–12.67   2             -0.000          0.000
Dy–Dy  13.00–13.01   2             0.000           0.000
Dy–Dy  13.34–13.34   2             0.001           0.000




Classical Monte Carlo on the fitted couplings, without anisotropy, polymorph S94. Those that aren't determined keep the damped fit's own values. The order parameter m is the root of the spins' share in their strongest wavevector, and the other columns are the largest cell's. χ is from the net moment's mean square with nothing subtracted, so in a cell with a net moment it grows with the cell
T (K)   m, 224 spins  m, 1280 spins  m, 4320 spins  C (k_B a spin)  χ (μB/T a spin)  net moment / saturation  wavevector
0.0274  0.873         0.886          0.813          1.07            5.82e+05         0.813                    0 0 0
0.0363  0.839         0.694          0.845          1.07            4.74e+05         0.845                    0 0 0
0.0482  0.860         0.784          0.730          1.02            2.67e+05         0.730                    0 0 0
0.064   0.790         0.595          0.606          1.12            1.39e+05         0.606                    0 0 0
0.0849  0.713         0.589          0.551          1.02            2.18e+04         0.271                    0 0 0.167
0.113   0.694         0.485          0.311          0.94            6.46e+03         0.172                    0 0 0.167
0.15    0.583         0.403          0.270          1.09            4.53e+03         0.158                    0 0 0.167
0.199   0.528         0.352          0.225          1.03            696              0.072                    0 0 0.167

Peaks in that Monte Carlo, polymorph S94
spins  peak of m's variance (K)  maximum of smoothed C (K)  its height (k_B a spin)
224    0.21                      0.213                      1.28
1280   0.1                       0.326                      1.23
4320   0.09                      0.283                      1.27
peak of m's variance for 8 sets of couplings drawn from the fit's errors, each cooled through half as many temperatures, 224 spins (K): 0.25, 0.11, 0.16, 0.21, 0.06, 0.13, 0.18, 0.21
their standard deviation (K): 0.06
m at the lowest temperature (0.0206 K), from the smallest cell to the largest: 0.925, 0.894, 0.895
the largest cell's strongest wavevector at the 21 temperatures below the peak: 0 0 0 at 19; 0 0 0.167 at 2
its highest m there: 0.906

The lowest order after its own relaxation in r²SCAN+U+D4, polymorph S94
state         atoms  volume (Å³ an atom)  space group  E (eV)         gap (eV)  moments (μB)
lowest order  60     26.533               P1           -202836.35237  2.739     Dy +4.99,+4.99,+4.99,+4.99



Our DFT code, the run with spin–orbit coupling, polymorph S94. Fully relativistic potentials give this energy a zero of its own.
  R²SCAN+U gives a shell that isn't half full too little orbital moment, in an f shell by several times, so its orbital and total
  moments here are unreliable
Magnetization: |M| = 19.8151 μB,  M = (+19.8151, +0.0002, +0.0002) μB
E sigma→0 (E₀):  -202451.233339 eV
--- Hubbard shell moments (per corrected site; Tr N in electrons; μ in μ_B) ---
  shell 0 (Dy): Tr N=9.0185  μ_S=(+4.8699, +0.0000, +0.0000)  μ_L=(+0.9204, +0.0004, +0.0002)  μ=(+5.7902, +0.0004, +0.0002)
  shell 1 (Dy): Tr N=9.0113  μ_S=(+4.8782, +0.0000, -0.0000)  μ_L=(+0.8183, +0.0009, -0.0004)  μ=(+5.6965, +0.0009, -0.0004)
  shell 2 (Dy): Tr N=9.0135  μ_S=(+4.8767, +0.0004, +0.0003)  μ_L=(+1.9881, +0.0091, +0.0055)  μ=(+6.8648, +0.0096, +0.0057)
  shell 3 (Dy): Tr N=9.0133  μ_S=(+4.8752, -0.0003, -0.0001)  μ_L=(+0.7376, -0.0059, -0.0002)  μ=(+5.6128, -0.0062, -0.0003)

Our DFT code, high-frequency dielectric response in HSE06, polymorph S94
The run left the spins that it started with, so it sets no share of exact exchange, and the final method is HSE06+D4.

On the structure relaxed in HSE06+D4, polymorph S94 (60 atoms, P1, 26.11 Å³ an atom). The gaps are between the points of a coarse k-mesh, and so are upper limits
method and order        E (eV)         gap (eV)  net moment (μB)  moments (μB)
HSE06+D4, lowest order  -202525.27054  4.042     20.0             Dy +4.99,+4.98,+4.99,+4.99

The lowest order's own cell after that relaxation, and its moments over 0.3 μB, polymorph S94
a =   3.8505  -0.0003  -0.0118  (Å; length 3.850)
b =   0.0461  20.4778  -0.1630  (Å; length 20.479)
c =   0.0799   6.5414  19.8160  (Å; length 20.868)
element  fractional position   moment (μB)
Dy       0.1670 0.1565 0.9913  +4.99
Dy       0.6670 0.7935 0.6082  +4.99
Dy       0.1670 0.9054 0.7447  +4.99
Dy       0.6675 0.0387 0.8599  +4.99
